# A pull to the peak of the stress for S1: MnAg2B12O21

Its self-consistent runs, the preliminary ones and those for corrections included. Energies and band edges depend on the cutoff and k-points, and different programs and functionals share no zero. A gap that is reported also takes in k-points off these meshes
| Program | Functional | Cutoff (eV) | Cell | Å³/atom | k-points | Energy (eV) | Band edges on its mesh (eV) | Pressure (GPa) | Largest force (eV/Å) |
| --- | --- | --- | --- | --- | --- | --- | --- | --- | --- |
| Our DFT code | r2scan+rvv10 (spin) | 500 | Ag2Mn1B12O21 | 10.024 | 11 | −32945.88256 | 5.1412 6.0162 | 0.127 | 0.0913 |
| Our DFT code | r2scan+rvv10 (spin) | 500 | Ag2Mn1B12O21 | 10.034 | 13 | −32945.88409 | 5.1227 6.0142 | −0.008 | 0.0068 |
| Our DFT code | r2scan+rvv10 (spin) | 500 | Ag2Mn1B12O21 | 10.034 | 26 | −32945.88408 | 5.1128 6.0142 | −0.008 | 0.0069 |
| Our DFT code | r2scan+rvv10 (spin) | 500 | Ag2Mn1B12O21 | 10.077 | 26 | −32945.87769 | 5.0867 5.9468 | −0.331 | 0.0019 |
| Our DFT code | r2scan+rvv10 (spin) | 500 | Ag2Mn1B12O21 | 10.221 | 26 | −32945.85397 | 4.9279 5.7208 | −1.352 | 0.0006 |
| Our DFT code | r2scan+rvv10 (spin) | 500 | Ag2Mn1B12O21 | 10.055 | 26 | −32945.87802 | 5.1121 5.9810 | −0.157 | 0.0018 |
| Our DFT code | r2scan+rvv10 (spin) | 500 | Ag2Mn1B12O21 | 10.058 | 26 | −32945.87804 | 5.1090 5.9783 | −0.180 | 0.0005 |
| Our DFT code | r2scan+rvv10 (spin) | 500 | Ag2Mn1B12O21 | 10.057 | 26 | −32945.87805 | 5.1099 5.9793 | −0.168 | 0.0013 |
| Our DFT code | r2scan+rvv10 (spin) | 500 | Ag2Mn1B12O21 | 10.057 | 26 | −32945.87805 | 5.1094 5.9788 | −0.174 | 0.0008 |
| Our DFT code | r2scan+rvv10 (spin) | 500 | Ag2Mn1B12O21 | 10.121 | 26 | −32945.79267 | 5.1105 5.8901 | −0.621 | 0.0014 |
| Our DFT code | r2scan+rvv10 (spin) | 500 | Ag2Mn1B12O21 | 10.124 | 26 | −32945.79271 | 5.1068 5.8863 | −0.645 | 0.0021 |
| Our DFT code | r2scan+rvv10 (spin) | 500 | Ag2Mn1B12O21 | 10.129 | 26 | −32945.79273 | 5.1006 5.8789 | −0.693 | 0.0020 |
| Our DFT code | r2scan+rvv10 (spin) | 500 | Ag2Mn1B12O21 | 10.208 | 26 | −32945.53046 | 5.1139 5.7521 | −1.253 | 0.0016 |
| Our DFT code | r2scan+rvv10 (spin) | 500 | Ag2Mn1B12O21 | 10.218 | 26 | −32945.53059 | 5.1007 5.7370 | −1.340 | 0.0013 |
| Our DFT code | r2scan+rvv10 (spin) | 500 | Ag2Mn1B12O21 | 10.290 | 26 | −32945.10353 | 5.1106 5.6118 | −2.053 | 0.0027 |
| Our DFT code | r2scan+rvv10 (spin) | 500 | Ag2Mn1B12O21 | 10.344 | 26 | −32944.49368 | 5.1121 5.5093 | −2.974 | 0.0089 |
| Our DFT code | r2scan+rvv10 (spin) | 500 | Ag2Mn1B12O21 | 10.382 | 26 | −32943.66039 |  | −4.103 | 0.0100 |
| Our DFT code | r2scan+rvv10 (spin) | 500 | Ag2Mn1B12O21 | 10.403 | 26 | −32942.55066 |  | −5.329 | 0.0093 |
| Our DFT code | r2scan+rvv10 (spin) | 500 | Ag2Mn1B12O21 | 10.435 | 26 | −32942.55152 |  | −5.636 | 0.0086 |
| Our DFT code | r2scan+rvv10 (spin) | 500 | Ag2Mn1B12O21 | 10.474 | 26 | −32941.12199 |  | −7.053 | 0.0099 |
| Our DFT code | r2scan+rvv10 (spin) | 500 | Ag2Mn1B12O21 | 10.495 | 26 | −32941.12263 |  | −7.221 | 0.0103 |
| Our DFT code | r2scan+rvv10 (spin) | 500 | Ag2Mn1B12O21 | 10.540 | 26 | −32939.34973 |  | −8.584 | 0.0039 |
| Our DFT code | r2scan+rvv10 (spin) | 500 | Ag2Mn1B12O21 | 10.596 | 26 | −32939.35269 |  | −8.943 | 0.0030 |
| Our DFT code | r2scan+rvv10 (spin) | 500 | Ag2Mn1B12O21 | 10.685 | 26 | −32937.25146 |  | −10.428 | 0.0068 |
| Our DFT code | r2scan+rvv10 (spin) | 500 | Ag2Mn1B12O21 | 10.685 | 46 | −32937.25144 |  | −10.428 | 0.0071 |
| Our DFT code | r2scan+rvv10 (spin) | 500 | Ag2Mn1B12O21 | 10.714 | 26 | −32937.25206 |  | −10.643 | 0.0086 |
| Our DFT code | r2scan+rvv10 (spin) | 500 | Ag2Mn1B12O21 | 10.714 | 46 | −32937.25206 |  | −10.643 | 0.0085 |
| Our DFT code | r2scan+rvv10 (spin) | 500 | Ag2Mn1B12O21 | 10.822 | 26 | −32934.87003 |  | −11.617 | 0.0069 |
| Our DFT code | r2scan+rvv10 (spin) | 500 | Ag2Mn1B12O21 | 10.822 | 46 | −32934.86984 |  | −11.617 | 0.0076 |
| Our DFT code | r2scan+rvv10 (spin) | 500 | Ag2Mn1B12O21 | 10.863 | 46 | −32934.87134 |  | −11.927 | 0.0121 |
| Our DFT code | r2scan+rvv10 (spin) | 500 | Ag2Mn1B12O21 | 11.005 | 46 | −32932.31791 |  | −12.103 | 0.0118 |
| Our DFT code | r2scan+rvv10 (spin) | 500 | Ag2Mn1B12O21 | 11.057 | 46 | −32932.32207 |  | −12.264 | 0.0084 |
| Our DFT code | r2scan+rvv10 (spin) | 500 | Ag2Mn1B12O21 | 11.245 | 46 | −32929.78938 |  | −11.228 | 0.0094 |
| Our DFT code | r2scan+rvv10 (spin) | 500 | Ag2Mn1B12O21 | 11.401 | 46 | −32929.78256 |  | −11.780 | 0.0078 |
| Our DFT code | r2scan+rvv10 (spin) | 500 | Ag2Mn1B12O21 | 10.961 | 46 | −32933.60737 |  | −12.286 | 0.0100 |
| Our DFT code | r2scan+rvv10 (spin) | 500 | Ag2Mn1B12O21 | 11.229 | 46 | −32931.04503 |  | −12.144 | 0.0017 |
